# Charges and bonding: Na4MnSiPt2Pb4CSeF36, polymorph S87

The nominal charges in Na4MnSiPt2Pb4CSeF36 are Na +1, Mn +4, Si +4, Pt +4, Pb +2, C +4, Se +4 and F -1.

Charges and bonding of Na4MnSiPt2Pb4CSeF36 in polymorph S87
Structure: S87 (P1), 50 atoms
Spins: parallel, as relaxed; U − J: Mn 2.5 eV, as calculated in VASP for this composition, chosen within the range tried to match HSE06's moment
Method: Bader basins of the density in r²SCAN+U with rVV10, by critic2

Bader charges (e) and basin volumes (Å³), as each element's mean (± is the change with lighter settings and to HSE06, and at least 0.01)
Na: +0.92 ± 0.01, nominal charge +1, volume 9.0
Mn: +2.27 ± 0.02, nominal charge +4, volume 6.1
Si: +3.34 ± 0.02, nominal charge +4, volume 2.4
Pt: +1.98 ± 0.05, nominal charge +4, volume 12.2, sites from +1.96 to +1.99
Pb: +1.65 ± 0.04, nominal charge +2, volume 21.3, sites from +1.63 to +1.66
Se: +2.41 ± 0.06, nominal charge +4, volume 11.6
C: +2.64 ± 0.01, nominal charge +4, volume 1.7
F: -0.69 ± 0.01, nominal charge -1, volume 14.4, sites from -0.86 to -0.58
Nominal charges are assumed with the formula, for every polymorph alike, and need not be this structure's oxidation states

Hirshfeld charges (e), as each element's mean
Na +0.24, Mn +0.53, Si +0.38, Pt +0.67, Pb +0.63, Se +0.67, C +0.35, F -0.19

Least density on the line between neighbours (e/Å³), as a mean, with their mean distance and the ELF there
C–F: 2.05 at 1.33 Å, ELF 0.75
Se–F: 0.97 at 1.86 Å, ELF 0.57
Pt–F: 0.88 at 1.95 Å, ELF 0.20
Mn–F: 0.87 at 1.81 Å, ELF 0.18
Si–F: 0.79 at 1.70 Å, ELF 0.70
Pb–F: 0.25 at 2.53 Å, ELF 0.09
Na–F: 0.10 at 2.42 Å, ELF 0.01
Only the outer shell of Si counts in this ELF, which raises it beside that element even where a bond is ionic. A high value there doesn't show covalent bonding.

Range of the smooth density's electrostatic energy at the nuclei, among each element's sites (eV; not core levels: no exchange, correlation or one-centre terms)
Na 0.26, Mn 0.00, Si 0.00, Pt 0.06, Pb 0.28, Se 0.00, C 0.00, F 3.14

Moments of 0.1 μB or more, in spheres (radii Mn 0.80 Å; the spin outside is missed, so projected moments can be larger)
Mn +2.48

Wall time and hardware
r²SCAN+rVV10+U, self-consistent (for the charges), in VASP at 600 eV, 50 atoms of S87 (P1), 8 k-points, 252 bands: 1400 s on 16 CPU cores (AMD EPYC)
r²SCAN+rVV10+U, ELF of converged orbitals (for the charges), in VASP at 600 eV, 50 atoms of S87 (P1), 8 k-points, 252 bands: 17 s on 16 CPU cores (AMD EPYC)
r²SCAN+U, self-consistent (for the charges' error bars), in VASP at 500 eV, 50 atoms of S87 (P1), 1 k-point, 252 bands: 143 s on 16 CPU cores (AMD EPYC)
HSE06, self-consistent from converged r²SCAN+U orbitals (for the charges' error bars), in VASP at 500 eV, 50 atoms of S87 (P1), 1 k-point, 224 bands: 322 s on 16 CPU cores (AMD EPYC)
Bader basins in critic2, 50 atoms of S87 (P1), grid 160×162×180: 14.6 s with 16 CPU threads (AMD EPYC)
Hirshfeld charges in critic2, 50 atoms of S87 (P1), grid 160×162×180: 28.9 s with 16 CPU threads (AMD EPYC)
